# Phonons of S2 in DFT: Cs3K4Hg9Au2Cl27

Calculated with VASP (r²SCAN+rVV10) and phonopy.

## The displacements

| Run | Atom | Displacement (Å) | Energy above the undisplaced cell (meV) | Restoring force over displacement (eV/Å²) | Electronic steps |
| --- | --- | --- | --- | --- | --- |
| 1 | Cl 1 | 0.0200 −0.0001 0.0002 | 0.96 | 2.153 | 11 |
| 2 | Cl 1 | −0.0012 0.0200 0.0000 | 0.25 | 2.652 | 11 |
| 3 | Cl 1 | −0.0027 −0.0041 0.0194 | 0.08 | 3.262 | 11 |
| 4 | Cl 2 | 0.0200 −0.0001 0.0002 | 0.42 | 1.717 | 11 |
| 5 | Cl 2 | −0.0012 0.0200 0.0000 | 0.24 | 2.528 | 11 |
| 6 | Cl 2 | −0.0027 −0.0041 0.0194 | 0.70 | 3.341 | 11 |
| 7 | Cl 3 | 0.0200 −0.0001 0.0002 | 1.99 | 7.196 | 11 |
| 8 | Cl 3 | −0.0012 0.0200 0.0000 | 2.07 | 7.661 | 11 |
| 9 | Cl 3 | −0.0027 −0.0041 0.0194 | 0.86 | 1.448 | 11 |
| 10 | Cl 4 | 0.0200 −0.0001 0.0002 | 1.19 | 6.875 | 11 |
| 11 | Cl 4 | −0.0012 0.0200 0.0000 | 1.71 | 7.053 | 11 |
| 12 | Cl 4 | −0.0027 −0.0041 0.0194 | 0.79 | 2.812 | 11 |
| 13 | Cl 5 | 0.0200 −0.0001 0.0002 | 1.61 | 9.368 | 11 |
| 14 | Cl 5 | −0.0012 0.0200 0.0000 | 0.35 | 0.728 | 11 |
| 15 | Cl 5 | −0.0027 −0.0041 0.0194 | 0.20 | 2.251 | 11 |
| 16 | Cl 6 | 0.0200 −0.0001 0.0002 | 1.69 | 6.979 | 11 |
| 17 | Cl 6 | −0.0012 0.0200 0.0000 | 0.87 | 2.444 | 11 |
| 18 | Cl 6 | −0.0027 −0.0041 0.0194 | 0.95 | 4.295 | 11 |
| 19 | Cl 7 | 0.0200 −0.0001 0.0002 | 1.89 | 7.010 | 11 |
| 20 | Cl 7 | −0.0012 0.0200 0.0000 | −0.14 | 2.008 | 11 |
| 21 | Cl 7 | −0.0027 −0.0041 0.0194 | 0.85 | 3.725 | 11 |
| 22 | Cl 8 | 0.0200 −0.0001 0.0002 | 0.84 | 4.333 | 11 |
| 23 | Cl 8 | −0.0012 0.0200 0.0000 | 0.82 | 7.349 | 11 |
| 24 | Cl 8 | −0.0027 −0.0041 0.0194 | 1.47 | 3.373 | 12 |
| 25 | Cl 9 | 0.0200 −0.0001 0.0002 | 2.52 | 10.141 | 11 |
| 26 | Cl 9 | −0.0012 0.0200 0.0000 | −0.25 | 3.284 | 11 |
| 27 | Cl 9 | −0.0027 −0.0041 0.0194 | 0.87 | 2.265 | 11 |
| 28 | Cl 10 | 0.0200 −0.0001 0.0002 | 1.45 | 7.040 | 11 |
| 29 | Cl 10 | −0.0012 0.0200 0.0000 | 0.37 | 2.073 | 11 |
| 30 | Cl 10 | −0.0027 −0.0041 0.0194 | 0.67 | 3.871 | 11 |
| 31 | Cl 11 | 0.0200 −0.0001 0.0002 | 0.98 | 7.875 | 11 |
| 32 | Cl 11 | −0.0012 0.0200 0.0000 | 0.82 | 5.630 | 11 |
| 33 | Cl 11 | −0.0027 −0.0041 0.0194 | 0.18 | 2.325 | 11 |
| 34 | Cl 12 | 0.0200 −0.0001 0.0002 | −0.10 | 1.563 | 11 |
| 35 | Cl 12 | −0.0012 0.0200 0.0000 | 0.50 | 3.218 | 12 |
| 36 | Cl 12 | −0.0027 −0.0041 0.0194 | 0.38 | 1.535 | 11 |
| 37 | Cl 13 | 0.0200 −0.0001 0.0002 | 1.79 | 8.122 | 11 |
| 38 | Cl 13 | −0.0012 0.0200 0.0000 | 1.11 | 2.437 | 11 |
| 39 | Cl 13 | −0.0027 −0.0041 0.0194 | 0.30 | 2.684 | 11 |
| 40 | Cl 14 | 0.0200 −0.0001 0.0002 | 1.20 | 10.474 | 11 |
| 41 | Cl 14 | −0.0012 0.0200 0.0000 | 0.22 | 2.182 | 11 |
| 42 | Cl 14 | −0.0027 −0.0041 0.0194 | 0.24 | 1.189 | 11 |
| 43 | Cl 15 | 0.0200 −0.0001 0.0002 | 1.30 | 8.624 | 11 |
| 44 | Cl 15 | −0.0012 0.0200 0.0000 | 0.56 | 1.599 | 11 |
| 45 | Cl 15 | −0.0027 −0.0041 0.0194 | 0.29 | 1.882 | 11 |
| 46 | Cl 16 | 0.0200 −0.0001 0.0002 | 2.99 | 10.064 | 11 |
| 47 | Cl 16 | −0.0012 0.0200 0.0000 | 0.53 | 2.173 | 11 |
| 48 | Cl 16 | −0.0027 −0.0041 0.0194 | 0.10 | 1.209 | 11 |
| 49 | Cl 17 | 0.0200 −0.0001 0.0002 | 1.89 | 8.031 | 11 |
| 50 | Cl 17 | −0.0012 0.0200 0.0000 | 0.56 | 2.077 | 11 |
| 51 | Cl 17 | −0.0027 −0.0041 0.0194 | 0.56 | 3.245 | 11 |
| 52 | Cl 18 | 0.0200 −0.0001 0.0002 | 1.50 | 6.928 | 11 |
| 53 | Cl 18 | −0.0012 0.0200 0.0000 | −0.36 | 1.196 | 11 |
| 54 | Cl 18 | −0.0027 −0.0041 0.0194 | 0.94 | 3.938 | 11 |
| 55 | Cl 19 | 0.0200 −0.0001 0.0002 | 0.16 | 1.525 | 11 |
| 56 | Cl 19 | −0.0012 0.0200 0.0000 | 1.11 | 2.999 | 11 |
| 57 | Cl 19 | −0.0027 −0.0041 0.0194 | 0.80 | 2.358 | 11 |
| 58 | Cl 20 | 0.0200 −0.0001 0.0002 | 0.93 | 4.872 | 12 |
| 59 | Cl 20 | −0.0012 0.0200 0.0000 | 1.76 | 8.162 | 11 |
| 60 | Cl 20 | −0.0027 −0.0041 0.0194 | 0.30 | 3.082 | 11 |
| 61 | Cl 21 | 0.0200 −0.0001 0.0002 | 0.51 | 1.546 | 11 |
| 62 | Cl 21 | −0.0012 0.0200 0.0000 | 0.58 | 2.724 | 11 |
| 63 | Cl 21 | −0.0027 −0.0041 0.0194 | 0.37 | 2.163 | 11 |
| 64 | Cl 22 | 0.0200 −0.0001 0.0002 | 1.12 | 8.206 | 11 |
| 65 | Cl 22 | −0.0012 0.0200 0.0000 | 0.41 | 2.112 | 11 |
| 66 | Cl 22 | −0.0027 −0.0041 0.0194 | 0.49 | 3.142 | 11 |
| 67 | Cl 23 | 0.0200 −0.0001 0.0002 | 0.91 | 7.260 | 11 |
| 68 | Cl 23 | −0.0012 0.0200 0.0000 | 0.89 | 1.557 | 11 |
| 69 | Cl 23 | −0.0027 −0.0041 0.0194 | 0.73 | 3.656 | 11 |
| 70 | Cl 24 | 0.0200 −0.0001 0.0002 | 1.29 | 8.241 | 11 |
| 71 | Cl 24 | −0.0012 0.0200 0.0000 | 0.54 | 1.768 | 11 |
| 72 | Cl 24 | −0.0027 −0.0041 0.0194 | 0.47 | 3.140 | 11 |
| 73 | Cl 25 | 0.0200 −0.0001 0.0002 | 1.55 | 7.227 | 11 |
| 74 | Cl 25 | −0.0012 0.0200 0.0000 | 0.05 | 1.537 | 11 |
| 75 | Cl 25 | −0.0027 −0.0041 0.0194 | 0.90 | 3.201 | 11 |
| 76 | Cl 26 | 0.0200 −0.0001 0.0002 | 1.53 | 8.024 | 11 |
| 77 | Cl 26 | −0.0012 0.0200 0.0000 | −0.11 | 1.590 | 11 |
| 78 | Cl 26 | −0.0027 −0.0041 0.0194 | 0.92 | 2.832 | 11 |
| 79 | Cl 27 | 0.0200 −0.0001 0.0002 | 1.99 | 8.401 | 11 |
| 80 | Cl 27 | −0.0012 0.0200 0.0000 | 0.38 | 2.342 | 11 |
| 81 | Cl 27 | −0.0027 −0.0041 0.0194 | 0.35 | 1.594 | 11 |
| 82 | K 28 | 0.0200 −0.0001 0.0002 | 0.33 | 1.286 | 11 |
| 83 | K 28 | −0.0012 0.0200 0.0000 | 0.40 | 1.982 | 11 |
| 84 | K 28 | −0.0027 −0.0041 0.0194 | 0.35 | 2.583 | 12 |
| 85 | K 29 | 0.0200 −0.0001 0.0002 | 0.22 | 1.390 | 11 |
| 86 | K 29 | −0.0012 0.0200 0.0000 | 0.24 | 1.797 | 11 |
| 87 | K 29 | −0.0027 −0.0041 0.0194 | 0.61 | 2.698 | 11 |
| 88 | K 30 | 0.0200 −0.0001 0.0002 | 0.22 | 1.396 | 11 |
| 89 | K 30 | −0.0012 0.0200 0.0000 | 0.37 | 1.662 | 11 |
| 90 | K 30 | −0.0027 −0.0041 0.0194 | 0.47 | 1.514 | 11 |
| 91 | K 31 | 0.0200 −0.0001 0.0002 | 0.32 | 0.947 | 11 |
| 92 | K 31 | −0.0012 0.0200 0.0000 | 0.37 | 1.811 | 11 |
| 93 | K 31 | −0.0027 −0.0041 0.0194 | 0.71 | 1.792 | 11 |
| 94 | Cs 32 | 0.0200 −0.0001 0.0002 | 0.40 | 1.856 | 11 |
| 95 | Cs 32 | −0.0012 0.0200 0.0000 | 0.36 | 1.540 | 11 |
| 96 | Cs 32 | −0.0027 −0.0041 0.0194 | 0.35 | 1.411 | 11 |
| 97 | Cs 33 | 0.0200 −0.0001 0.0002 | 0.34 | 2.115 | 12 |
| 98 | Cs 33 | −0.0012 0.0200 0.0000 | 0.16 | 2.002 | 11 |
| 99 | Cs 33 | −0.0027 −0.0041 0.0194 | 0.36 | 1.684 | 11 |
| 100 | Cs 34 | 0.0200 −0.0001 0.0002 | 0.11 | 2.050 | 11 |
| 101 | Cs 34 | −0.0012 0.0200 0.0000 | 0.26 | 1.943 | 11 |
| 102 | Cs 34 | −0.0027 −0.0041 0.0194 | 0.07 | 2.657 | 11 |
| 103 | Au 35 | 0.0200 −0.0001 0.0002 | 1.80 | 8.555 | 11 |
| 104 | Au 35 | −0.0012 0.0200 0.0000 | 3.05 | 13.625 | 11 |
| 105 | Au 35 | −0.0027 −0.0041 0.0194 | 0.94 | 5.120 | 11 |
| 106 | Au 36 | 0.0200 −0.0001 0.0002 | 2.36 | 12.045 | 11 |
| 107 | Au 36 | −0.0012 0.0200 0.0000 | 2.28 | 12.729 | 11 |
| 108 | Au 36 | −0.0027 −0.0041 0.0194 | 0.58 | 3.228 | 11 |
| 109 | Hg 37 | 0.0200 −0.0001 0.0002 | 2.50 | 12.280 | 11 |
| 110 | Hg 37 | −0.0012 0.0200 0.0000 | 0.83 | 4.129 | 11 |
| 111 | Hg 37 | −0.0027 −0.0041 0.0194 | 1.08 | 5.689 | 11 |
| 112 | Hg 38 | 0.0200 −0.0001 0.0002 | 2.55 | 14.862 | 11 |
| 113 | Hg 38 | −0.0012 0.0200 0.0000 | 0.42 | 1.706 | 11 |
| 114 | Hg 38 | −0.0027 −0.0041 0.0194 | 1.30 | 4.747 | 11 |
| 115 | Hg 39 | 0.0200 −0.0001 0.0002 | 3.20 | 16.101 | 11 |
| 116 | Hg 39 | −0.0012 0.0200 0.0000 | −0.09 | 1.782 | 11 |
| 117 | Hg 39 | −0.0027 −0.0041 0.0194 | 1.04 | 4.726 | 12 |
| 118 | Hg 40 | 0.0200 −0.0001 0.0002 | 3.53 | 15.885 | 11 |
| 119 | Hg 40 | −0.0012 0.0200 0.0000 | 0.42 | 1.793 | 11 |
| 120 | Hg 40 | −0.0027 −0.0041 0.0194 | 0.19 | 3.817 | 11 |
| 121 | Hg 41 | 0.0200 −0.0001 0.0002 | 3.45 | 20.142 | 11 |
| 122 | Hg 41 | −0.0012 0.0200 0.0000 | 0.63 | 1.957 | 11 |
| 123 | Hg 41 | −0.0027 −0.0041 0.0194 | 0.96 | 1.846 | 12 |
| 124 | Hg 42 | 0.0200 −0.0001 0.0002 | 3.25 | 16.863 | 11 |
| 125 | Hg 42 | −0.0012 0.0200 0.0000 | 2.80 | 8.739 | 11 |
| 126 | Hg 42 | −0.0027 −0.0041 0.0194 | 0.14 | 2.361 | 12 |
| 127 | Hg 43 | 0.0200 −0.0001 0.0002 | 3.36 | 15.459 | 11 |
| 128 | Hg 43 | −0.0012 0.0200 0.0000 | 0.58 | 1.750 | 11 |
| 129 | Hg 43 | −0.0027 −0.0041 0.0194 | 0.55 | 4.872 | 11 |
| 130 | Hg 44 | 0.0200 −0.0001 0.0002 | 3.04 | 14.224 | 11 |
| 131 | Hg 44 | −0.0012 0.0200 0.0000 | −0.04 | 1.975 | 12 |
| 132 | Hg 44 | −0.0027 −0.0041 0.0194 | 0.78 | 4.751 | 11 |
| 133 | Hg 45 | 0.0200 −0.0001 0.0002 | 3.12 | 13.507 | 11 |
| 134 | Hg 45 | −0.0012 0.0200 0.0000 | 0.69 | 2.247 | 11 |
| 135 | Hg 45 | −0.0027 −0.0041 0.0194 | 0.76 | 5.987 | 11 |
| 136 | Cl 1 | −0.0200 0.0001 −0.0002 | −0.13 | 2.041 | 11 |
| 137 | Cl 1 | 0.0012 −0.0200 −0.0000 | 0.81 | 2.714 | 11 |
| 138 | Cl 1 | 0.0027 0.0041 −0.0194 | 1.23 | 3.328 | 12 |
| 139 | Cl 2 | −0.0200 0.0001 −0.0002 | 0.28 | 1.815 | 11 |
| 140 | Cl 2 | 0.0012 −0.0200 −0.0000 | 0.75 | 2.476 | 11 |
| 141 | Cl 2 | 0.0027 0.0041 −0.0194 | 0.62 | 3.244 | 11 |
| 142 | Cl 3 | −0.0200 0.0001 −0.0002 | 0.96 | 7.562 | 11 |
| 143 | Cl 3 | 0.0012 −0.0200 −0.0000 | 0.92 | 7.260 | 11 |
| 144 | Cl 3 | 0.0027 0.0041 −0.0194 | −0.29 | 1.370 | 11 |
| 145 | Cl 4 | −0.0200 0.0001 −0.0002 | 1.52 | 6.706 | 11 |
| 146 | Cl 4 | 0.0012 −0.0200 −0.0000 | 1.17 | 7.421 | 11 |
| 147 | Cl 4 | 0.0027 0.0041 −0.0194 | 0.37 | 2.945 | 11 |
| 148 | Cl 5 | −0.0200 0.0001 −0.0002 | 2.00 | 8.693 | 11 |
| 149 | Cl 5 | 0.0012 −0.0200 −0.0000 | −0.04 | 0.811 | 11 |
| 150 | Cl 5 | 0.0027 0.0041 −0.0194 | 0.70 | 2.264 | 11 |
| 151 | Cl 6 | −0.0200 0.0001 −0.0002 | 1.16 | 7.309 | 11 |
| 152 | Cl 6 | 0.0012 −0.0200 −0.0000 | 0.12 | 2.493 | 11 |
| 153 | Cl 6 | 0.0027 0.0041 −0.0194 | 0.74 | 4.148 | 11 |
| 154 | Cl 7 | −0.0200 0.0001 −0.0002 | 0.98 | 7.392 | 11 |
| 155 | Cl 7 | 0.0012 −0.0200 −0.0000 | 0.95 | 2.051 | 11 |
| 156 | Cl 7 | 0.0027 0.0041 −0.0194 | 0.62 | 3.647 | 11 |
| 157 | Cl 8 | −0.0200 0.0001 −0.0002 | 0.94 | 4.517 | 11 |
| 158 | Cl 8 | 0.0012 −0.0200 −0.0000 | 2.19 | 7.680 | 11 |
| 159 | Cl 8 | 0.0027 0.0041 −0.0194 | −0.12 | 3.366 | 11 |
| 160 | Cl 9 | −0.0200 0.0001 −0.0002 | 1.65 | 10.714 | 11 |
| 161 | Cl 9 | 0.0012 −0.0200 −0.0000 | 1.54 | 3.199 | 11 |
| 162 | Cl 9 | 0.0027 0.0041 −0.0194 | −0.00 | 2.074 | 11 |
| 163 | Cl 10 | −0.0200 0.0001 −0.0002 | 1.34 | 6.916 | 11 |
| 164 | Cl 10 | 0.0012 −0.0200 −0.0000 | 0.47 | 2.160 | 11 |
| 165 | Cl 10 | 0.0027 0.0041 −0.0194 | 0.89 | 3.907 | 11 |
| 166 | Cl 11 | −0.0200 0.0001 −0.0002 | 2.09 | 7.542 | 11 |
| 167 | Cl 11 | 0.0012 −0.0200 −0.0000 | 1.48 | 5.905 | 11 |
| 168 | Cl 11 | 0.0027 0.0041 −0.0194 | 0.73 | 2.271 | 11 |
| 169 | Cl 12 | −0.0200 0.0001 −0.0002 | 0.75 | 1.677 | 11 |
| 170 | Cl 12 | 0.0012 −0.0200 −0.0000 | 0.77 | 3.163 | 11 |
| 171 | Cl 12 | 0.0027 0.0041 −0.0194 | 0.23 | 1.581 | 11 |
| 172 | Cl 13 | −0.0200 0.0001 −0.0002 | 1.39 | 7.798 | 11 |
| 173 | Cl 13 | 0.0012 −0.0200 −0.0000 | −0.11 | 2.544 | 11 |
| 174 | Cl 13 | 0.0027 0.0041 −0.0194 | 0.77 | 2.638 | 11 |
| 175 | Cl 14 | −0.0200 0.0001 −0.0002 | 2.85 | 9.757 | 11 |
| 176 | Cl 14 | 0.0012 −0.0200 −0.0000 | 0.67 | 2.217 | 11 |
| 177 | Cl 14 | 0.0027 0.0041 −0.0194 | 0.25 | 1.291 | 12 |
| 178 | Cl 15 | −0.0200 0.0001 −0.0002 | 2.03 | 8.045 | 11 |
| 179 | Cl 15 | 0.0012 −0.0200 −0.0000 | 0.07 | 1.556 | 11 |
| 180 | Cl 15 | 0.0027 0.0041 −0.0194 | 0.47 | 1.882 | 11 |
| 181 | Cl 16 | −0.0200 0.0001 −0.0002 | 1.20 | 10.900 | 11 |
| 182 | Cl 16 | 0.0012 −0.0200 −0.0000 | 0.34 | 2.149 | 11 |
| 183 | Cl 16 | 0.0027 0.0041 −0.0194 | 0.37 | 1.147 | 11 |
| 184 | Cl 17 | −0.0200 0.0001 −0.0002 | 1.42 | 8.501 | 11 |
| 185 | Cl 17 | 0.0012 −0.0200 −0.0000 | 0.28 | 2.174 | 11 |
| 186 | Cl 17 | 0.0027 0.0041 −0.0194 | 0.74 | 3.223 | 11 |
| 187 | Cl 18 | −0.0200 0.0001 −0.0002 | 1.31 | 7.160 | 11 |
| 188 | Cl 18 | 0.0012 −0.0200 −0.0000 | 0.85 | 1.266 | 11 |
| 189 | Cl 18 | 0.0027 0.0041 −0.0194 | 0.64 | 4.008 | 11 |
| 190 | Cl 19 | −0.0200 0.0001 −0.0002 | 0.47 | 1.620 | 11 |
| 191 | Cl 19 | 0.0012 −0.0200 −0.0000 | 0.07 | 2.975 | 11 |
| 192 | Cl 19 | 0.0027 0.0041 −0.0194 | 0.17 | 2.551 | 11 |
| 193 | Cl 20 | −0.0200 0.0001 −0.0002 | 0.99 | 4.739 | 11 |
| 194 | Cl 20 | 0.0012 −0.0200 −0.0000 | 1.39 | 7.621 | 11 |
| 195 | Cl 20 | 0.0027 0.0041 −0.0194 | 0.91 | 2.997 | 12 |
| 196 | Cl 21 | −0.0200 0.0001 −0.0002 | 0.10 | 1.517 | 11 |
| 197 | Cl 21 | 0.0012 −0.0200 −0.0000 | 0.53 | 2.795 | 11 |
| 198 | Cl 21 | 0.0027 0.0041 −0.0194 | 0.48 | 2.096 | 11 |
| 199 | Cl 22 | −0.0200 0.0001 −0.0002 | 2.08 | 7.813 | 11 |
| 200 | Cl 22 | 0.0012 −0.0200 −0.0000 | 0.41 | 2.004 | 11 |
| 201 | Cl 22 | 0.0027 0.0041 −0.0194 | 0.75 | 3.048 | 11 |
| 202 | Cl 23 | −0.0200 0.0001 −0.0002 | 1.91 | 6.883 | 11 |
| 203 | Cl 23 | 0.0012 −0.0200 −0.0000 | −0.28 | 1.471 | 11 |
| 204 | Cl 23 | 0.0027 0.0041 −0.0194 | 0.75 | 3.709 | 11 |
| 205 | Cl 24 | −0.0200 0.0001 −0.0002 | 1.91 | 7.745 | 11 |
| 206 | Cl 24 | 0.0012 −0.0200 −0.0000 | 0.18 | 1.842 | 11 |
| 207 | Cl 24 | 0.0027 0.0041 −0.0194 | 0.80 | 3.160 | 11 |
| 208 | Cl 25 | −0.0200 0.0001 −0.0002 | 1.41 | 7.613 | 11 |
| 209 | Cl 25 | 0.0012 −0.0200 −0.0000 | 0.53 | 1.381 | 11 |
| 210 | Cl 25 | 0.0027 0.0041 −0.0194 | 0.39 | 3.213 | 11 |
| 211 | Cl 26 | −0.0200 0.0001 −0.0002 | 1.76 | 8.401 | 11 |
| 212 | Cl 26 | 0.0012 −0.0200 −0.0000 | 0.76 | 1.644 | 11 |
| 213 | Cl 26 | 0.0027 0.0041 −0.0194 | 0.22 | 2.882 | 11 |
| 214 | Cl 27 | −0.0200 0.0001 −0.0002 | 1.50 | 9.063 | 11 |
| 215 | Cl 27 | 0.0012 −0.0200 −0.0000 | 0.54 | 2.245 | 11 |
| 216 | Cl 27 | 0.0027 0.0041 −0.0194 | 0.29 | 1.592 | 11 |
| 217 | K 28 | −0.0200 0.0001 −0.0002 | 0.20 | 1.319 | 11 |
| 218 | K 28 | 0.0012 −0.0200 −0.0000 | 0.39 | 1.952 | 11 |
| 219 | K 28 | 0.0027 0.0041 −0.0194 | 0.69 | 2.607 | 11 |
| 220 | K 29 | −0.0200 0.0001 −0.0002 | 0.34 | 1.426 | 11 |
| 221 | K 29 | 0.0012 −0.0200 −0.0000 | 0.49 | 1.824 | 11 |
| 222 | K 29 | 0.0027 0.0041 −0.0194 | 0.48 | 2.729 | 11 |
| 223 | K 30 | −0.0200 0.0001 −0.0002 | 0.34 | 1.384 | 11 |
| 224 | K 30 | 0.0012 −0.0200 −0.0000 | 0.29 | 1.649 | 11 |
| 225 | K 30 | 0.0027 0.0041 −0.0194 | 0.13 | 1.480 | 11 |
| 226 | K 31 | −0.0200 0.0001 −0.0002 | 0.05 | 0.939 | 11 |
| 227 | K 31 | 0.0012 −0.0200 −0.0000 | 0.36 | 1.818 | 11 |
| 228 | K 31 | 0.0027 0.0041 −0.0194 | 0.01 | 1.812 | 11 |
| 229 | Cs 32 | −0.0200 0.0001 −0.0002 | 0.34 | 1.859 | 11 |
| 230 | Cs 32 | 0.0012 −0.0200 −0.0000 | 0.26 | 1.552 | 11 |
| 231 | Cs 32 | 0.0027 0.0041 −0.0194 | 0.22 | 1.421 | 11 |
| 232 | Cs 33 | −0.0200 0.0001 −0.0002 | 0.50 | 2.112 | 11 |
| 233 | Cs 33 | 0.0012 −0.0200 −0.0000 | 0.64 | 1.989 | 11 |
| 234 | Cs 33 | 0.0027 0.0041 −0.0194 | 0.31 | 1.665 | 11 |
| 235 | Cs 34 | −0.0200 0.0001 −0.0002 | 0.72 | 2.053 | 11 |
| 236 | Cs 34 | 0.0012 −0.0200 −0.0000 | 0.52 | 1.951 | 11 |
| 237 | Cs 34 | 0.0027 0.0041 −0.0194 | 1.00 | 2.672 | 11 |
| 238 | Au 35 | −0.0200 0.0001 −0.0002 | 1.61 | 8.543 | 11 |
| 239 | Au 35 | 0.0012 −0.0200 −0.0000 | 2.40 | 13.641 | 11 |
| 240 | Au 35 | 0.0027 0.0041 −0.0194 | 1.11 | 5.094 | 11 |
| 241 | Au 36 | −0.0200 0.0001 −0.0002 | 2.47 | 12.112 | 11 |
| 242 | Au 36 | 0.0012 −0.0200 −0.0000 | 2.83 | 12.796 | 11 |
| 243 | Au 36 | 0.0027 0.0041 −0.0194 | 0.69 | 3.140 | 11 |
| 244 | Hg 37 | −0.0200 0.0001 −0.0002 | 2.45 | 12.450 | 11 |
| 245 | Hg 37 | 0.0012 −0.0200 −0.0000 | 0.79 | 3.952 | 11 |
| 246 | Hg 37 | 0.0027 0.0041 −0.0194 | 1.18 | 5.601 | 11 |
| 247 | Hg 38 | −0.0200 0.0001 −0.0002 | 3.45 | 15.107 | 11 |
| 248 | Hg 38 | 0.0012 −0.0200 −0.0000 | 0.25 | 1.602 | 11 |
| 249 | Hg 38 | 0.0027 0.0041 −0.0194 | 0.59 | 4.773 | 11 |
| 250 | Hg 39 | −0.0200 0.0001 −0.0002 | 3.22 | 16.067 | 11 |
| 251 | Hg 39 | 0.0012 −0.0200 −0.0000 | 0.79 | 1.722 | 11 |
| 252 | Hg 39 | 0.0027 0.0041 −0.0194 | 0.85 | 4.715 | 11 |
| 253 | Hg 40 | −0.0200 0.0001 −0.0002 | 2.81 | 15.833 | 11 |
| 254 | Hg 40 | 0.0012 −0.0200 −0.0000 | 0.28 | 1.780 | 12 |
| 255 | Hg 40 | 0.0027 0.0041 −0.0194 | 1.34 | 3.834 | 11 |
| 256 | Hg 41 | −0.0200 0.0001 −0.0002 | 4.57 | 19.966 | 11 |
| 257 | Hg 41 | 0.0012 −0.0200 −0.0000 | 0.16 | 2.035 | 11 |
| 258 | Hg 41 | 0.0027 0.0041 −0.0194 | −0.23 | 1.826 | 11 |
| 259 | Hg 42 | −0.0200 0.0001 −0.0002 | 3.42 | 16.459 | 11 |
| 260 | Hg 42 | 0.0012 −0.0200 −0.0000 | 0.68 | 8.692 | 11 |
| 261 | Hg 42 | 0.0027 0.0041 −0.0194 | 0.81 | 2.358 | 11 |
| 262 | Hg 43 | −0.0200 0.0001 −0.0002 | 2.82 | 15.410 | 11 |
| 263 | Hg 43 | 0.0012 −0.0200 −0.0000 | 0.08 | 1.611 | 11 |
| 264 | Hg 43 | 0.0027 0.0041 −0.0194 | 1.39 | 4.866 | 11 |
| 265 | Hg 44 | −0.0200 0.0001 −0.0002 | 2.62 | 14.047 | 11 |
| 266 | Hg 44 | 0.0012 −0.0200 −0.0000 | 0.83 | 1.990 | 11 |
| 267 | Hg 44 | 0.0027 0.0041 −0.0194 | 1.12 | 4.723 | 11 |
| 268 | Hg 45 | −0.0200 0.0001 −0.0002 | 2.32 | 13.717 | 11 |
| 269 | Hg 45 | 0.0012 −0.0200 −0.0000 | 0.20 | 2.212 | 11 |
| 270 | Hg 45 | 0.0027 0.0041 −0.0194 | 1.64 | 5.966 | 12 |

## The run that the report quotes

```
DAV:   5    -0.859897719686E+03   -0.22709E-03   -0.94730E-03  1008   0.461E-01    0.313E-01
DAV:   6    -0.859897491350E+03    0.22834E-03   -0.16679E-03   928   0.302E-01    0.926E-02
DAV:   7    -0.859897502576E+03   -0.11226E-04   -0.40335E-04   968   0.664E-02    0.802E-02
DAV:   8    -0.859897501048E+03    0.15282E-05   -0.74423E-05   936   0.651E-02    0.202E-02
DAV:   9    -0.859897504259E+03   -0.32106E-05   -0.30391E-05   776   0.204E-02    0.127E-02
DAV:  10    -0.859897501506E+03    0.27528E-05   -0.16809E-06   408   0.104E-02    0.510E-03
DAV:  11    -0.859897500239E+03    0.12671E-05   -0.18383E-06   392   0.755E-03
   1 F= -.85989750E+03 E0= -.85989750E+03  d E =-.122826E-57
```

```
  FREE ENERGIE OF THE ION-ELECTRON SYSTEM (eV)
  ---------------------------------------------------
  free  energy   TOTEN  =      -859.89750024 eV

  energy  without entropy=     -859.89750024  energy(sigma->0) =     -859.89750024
 POSITION                                       TOTAL-FORCE (eV/Angst)
 -----------------------------------------------------------------------------------
      6.97971      5.05756      7.50487        -0.023757      0.013761      0.028096
      3.25468      0.11636      0.92216        -0.003842      0.012623      0.000015
      1.56387      1.79133      4.42838        -0.027339     -0.028970     -0.038806
      7.60349      4.87419      3.80143         0.009136     -0.013261     -0.011402
     -0.81765      8.38998      2.10035         0.010740     -0.009757      0.013287
      5.64962      1.97890     13.02426        -0.013366     -0.019071     -0.011839
      3.72645     -0.86507      4.54565        -0.024347      0.025134     -0.003517
      5.83306     -1.63736     11.51766         0.003330      0.034257     -0.036643
      1.16533      5.91230      6.12391        -0.026347      0.044800     -0.014753
      2.45498      0.19989     10.18797        -0.005386      0.002100      0.005132
      7.12969     -1.09789      5.45755         0.030774      0.017461      0.024086
      6.01188      1.32296      9.18458         0.021732      0.008283     -0.000007
      3.49702      3.76568      8.32106        -0.009996     -0.032492      0.004496
      3.76515      7.33832      8.04987         0.229895      0.065251      0.056464
      0.59989      2.84620      0.16105         0.019442     -0.010279      0.004324
     -0.42808     -1.05767      8.71451         0.159096      0.021534      0.016960
      4.65299      3.07647      2.52213        -0.012491     -0.007895      0.002034
      7.16079      4.51575     11.14674        -0.003310      0.030775     -0.003256
      1.96911      5.64837      2.46077         0.006734     -0.025809     -0.020755
      2.65224      4.03058     12.12762         0.000704     -0.008684      0.014049
      2.17820      0.72064     14.00046        -0.011001     -0.002183      0.000050
     -0.62855      3.40848     13.92016         0.024633      0.001010      0.009367
      0.66968     -2.24911     12.36996         0.024169     -0.027178     -0.004575
      5.75489      2.02849      5.52738         0.018494     -0.007833      0.009586
      4.65250     -2.04248     14.92586        -0.003863      0.012466     -0.011245
      0.37899      2.36990      8.02441         0.005038      0.020189     -0.011274
      5.47789      6.86487      1.34687        -0.013541      0.003303     -0.002301
      6.04148      0.26295      2.81010        -0.003421     -0.000628      0.009174
      7.05310      4.24343      0.82150         0.003244      0.006883     -0.002350
     -2.31496      6.02373     14.07748         0.002819     -0.002274     -0.010360
      3.23711      0.87531      7.17996        -0.002113     -0.004458     -0.016323
     -0.61322      1.00118     11.55157        -0.002101      0.000403     -0.001016
      4.35371      5.29209      5.10292         0.003541      0.014361      0.006010
      0.82331      5.52088      9.49256         0.020857      0.004835      0.027571
      3.94478      5.87808     11.78780        -0.003161     -0.015136      0.000219
     -0.08154      3.33147      4.14608         0.002947      0.013913      0.004779
      4.04291      1.08747     11.61662        -0.001074     -0.001719      0.000300
      1.29847      8.32970      3.11854         0.024246     -0.002391     -0.015381
      3.41958      6.64282      0.24089         0.000137      0.022173     -0.000348
      2.59755      3.07813      1.37211        -0.017770     -0.004307      0.026046
      6.53607     -1.43357      8.58713        -0.373869     -0.086844     -0.086468
     -0.88549      6.91017      5.70530         0.009408     -0.057642     -0.003134
      7.71999      2.35535      6.76750        -0.015352     -0.012765      0.016528
      2.60002     -2.05498     13.71893        -0.008839      0.020684      0.010948
      5.40478      4.09882      9.65081        -0.024830     -0.014626      0.016231
 -----------------------------------------------------------------------------------
    total drift:                               -0.003955      0.001780      0.001626
```

## Frequencies at the wave vectors that the supercell holds, in THz
